# Elastic constants: BaTi4Ge8, polymorph S1 (part 1 of 2)

BaTi4Ge8 is treated as an alloy, with no charges.

## Elastic constants of BaTi4Ge8, polymorph S1

The elastic tensor says how hard the crystal is to deform in each way, and so whether it is mechanically stable, how stiff a polycrystal or a film of it would be, and how fast sound travels in it. It is found here by straining the cell a little, relaxing the atoms and reading the stress.

### The set-up

The calculations are in VASP, with the projector augmented-wave method, plane waves up to 600 eV and r²SCAN+rVV10. The cell has 26 atoms, and its k-mesh is 11×6×3, centred on Γ. Since it is treated as a metal, as this cell has no gap at rest in this functional without spin polarisation, the levels are filled by linear tetrahedra, without Blöchl's correction and ignoring SIGMA, and the strains are twice the usual ones. Both lessen the swing of the shear constants with the mesh. There is no spin polarisation or spin–orbit coupling. Every distorted cell keeps that mesh and the same Fourier grids, of which the finer is 54×108×270, so that the errors of the grids cancel between cells. VASP calculates one fixed geometry at a time, which is called a point, and a quasi-Newton optimiser outside it moves the atoms between points, with a first guess at the curvatures that it corrects as it goes. The first point of a run starts from rough orbitals in PBE.

These settings move the minimum a little, so the cell was relaxed again, from where an earlier relaxation had ended, and then the atoms alone. The points' volumes were 480.03, 480.25, 480.23, 480.31, 480.31, 480.31, 480.31, 480.31, 480.31, 480.31 and 480.31 Å³. A soft crystal's stress depends strongly on where its atoms sit, so the limit on forces is 3 meV/Å, or 6 after eight points. VASP's input for the last of these points was:

```
ENCUT = 600
PREC = Normal
LASPH = True
GGA_COMPAT = False
LMAXMIX = 6
LREAL = False
ISIF = 2
ALGO = Normal
EDIFF = 1.3e-06
NELM = 100
NELMIN = 14
NBANDS = 194
ISMEAR = -4
SIGMA = 0.03
NGXF = 54
NGYF = 108
NGZF = 270
NGX = 24
NGY = 48
NGZ = 120
AMIX = 0.4
AMIX_MAG = 0.6
BMIX_MAG = 0.3
AMIN = 0.1
METAGGA = R2SCAN
LUSE_VDW = True
IVDW_NL = 2
BPARAM = 11.95
CPARAM = 0.0093
```

At the first point the electrons settled in these cycles, whose columns are the step, the energy in eV, its change, the change of the band energy, the number of evaluations, and the residuals of the orbitals and of the density:

```
DAV:   1    -0.405601729032E+03   -0.40560E+03   -0.17095E+01 41056   0.370E+01    0.869E+00
DAV:   2    -0.431869091751E+03   -0.26267E+02   -0.84513E+01 46408   0.704E+01    0.339E+01
DAV:   3    -0.401599397337E+03    0.30270E+02   -0.73023E+01 43072   0.527E+01    0.816E+00
DAV:   4    -0.401968057284E+03   -0.36866E+00   -0.89051E+00 43440   0.186E+01    0.396E+00
DAV:   5    -0.401993013836E+03   -0.24957E-01   -0.22257E+00 45392   0.970E+00    0.268E+00
DAV:   6    -0.401942454742E+03    0.50559E-01   -0.69308E-01 47936   0.614E+00    0.213E+00
DAV:   7    -0.401903518216E+03    0.38937E-01   -0.47109E-01 47504   0.397E+00    0.114E+00
DAV:   8    -0.401915300341E+03   -0.11782E-01   -0.11788E-01 45688   0.330E+00    0.968E-01
DAV:   9    -0.401916649021E+03   -0.13487E-02   -0.71158E-02 44672   0.220E+00    0.452E-01
DAV:  10    -0.401916309744E+03    0.33928E-03   -0.38271E-02 48640   0.168E+00    0.295E-01
DAV:  11    -0.401915761048E+03    0.54870E-03   -0.11423E-02 45168   0.996E-01    0.163E-01
DAV:  12    -0.401915986827E+03   -0.22578E-03   -0.35790E-03 49104   0.440E-01    0.132E-01
DAV:  13    -0.401915949179E+03    0.37649E-04   -0.10253E-03 43696   0.335E-01    0.569E-02
DAV:  14    -0.401915939667E+03    0.95116E-05   -0.59331E-04 46224   0.248E-01    0.224E-02
DAV:  15    -0.401915947453E+03   -0.77862E-05   -0.21696E-04 45056   0.109E-01    0.133E-02
DAV:  16    -0.401915947373E+03    0.79781E-07   -0.63327E-05 36576   0.587E-02    0.906E-03
DAV:  17    -0.401915949233E+03   -0.18598E-05   -0.35271E-05 37440   0.397E-02    0.658E-03
DAV:  18    -0.401915947911E+03    0.13218E-05   -0.10899E-05 23240   0.252E-02    0.376E-03
DAV:  19    -0.401915948215E+03   -0.30341E-06   -0.52732E-06 19896   0.215E-02
```

For each point the next listing has VASP's last cycle, its energy in eV and its stress, and then the largest force. The stress is in kbar, in the order xx, yy, zz, xy, yz, zx, and is positive in compression. Below, stresses are multiplied by −0.1, to be in GPa and positive in tension, and are put in the order xx, yy, zz, yz, xz, xy.

```
point 1
DAV:  19    -0.401915948215E+03   -0.30341E-06   -0.52732E-06 19896   0.215E-02
   1 F= -.40191595E+03 E0= -.40191595E+03  d E =0.000000E+00
  in kB      -7.68608    -7.04822    -5.10167     0.00000    -0.00000     0.00000
  largest force 96.5 meV/Å
point 2
DAV:  13    -0.401919344963E+03    0.67873E-06   -0.96309E-06 27480   0.279E-02
   1 F= -.40191934E+03 E0= -.40191934E+03  d E =0.000000E+00
  in kB      -7.40687    -6.74633    -7.55682     0.00000    -0.00000     0.00000
  largest force 55.6 meV/Å
point 3
DAV:  11    -0.401920058167E+03   -0.35354E-06   -0.11828E-05 31176   0.332E-02
   1 F= -.40192006E+03 E0= -.40192006E+03  d E =0.000000E+00
  in kB      -6.39580    -7.06678    -7.09508     0.00000    -0.00000     0.00000
  largest force 26.6 meV/Å
point 4
DAV:  10    -0.401920318472E+03    0.36722E-06   -0.52912E-06 24456   0.309E-02
   1 F= -.40192032E+03 E0= -.40192032E+03  d E =0.000000E+00
  in kB      -7.52515    -7.36310    -7.23027     0.00000    -0.00000     0.00000
  largest force 7.4 meV/Å
point 5
DAV:   5    -0.401920317808E+03    0.19511E-06   -0.19870E-06 19616   0.159E-02
   1 F= -.40192032E+03 E0= -.40192032E+03  d E =0.000000E+00
  in kB      -7.26798    -7.09118    -6.94911     0.00000    -0.00000     0.00000
  largest force 5.4 meV/Å
point 6
DAV:   6    -0.401920319906E+03    0.10352E-05   -0.83183E-06 24856   0.334E-02
   1 F= -.40192032E+03 E0= -.40192032E+03  d E =0.000000E+00
  in kB      -7.31583    -7.20600    -7.09757     0.00000    -0.00000     0.00000
  largest force 4.8 meV/Å
point 7
DAV:   5    -0.401920323220E+03   -0.17392E-06   -0.32105E-06 21848   0.260E-02
   1 F= -.40192032E+03 E0= -.40192032E+03  d E =0.000000E+00
  in kB      -7.36149    -7.27100    -7.10060     0.00000    -0.00000     0.00000
  largest force 9.1 meV/Å
point 8
DAV:   5    -0.401920325273E+03   -0.17144E-06   -0.49302E-06 24168   0.258E-02
   1 F= -.40192033E+03 E0= -.40192033E+03  d E =0.000000E+00
  in kB      -7.24638    -7.13159    -6.99016     0.00000    -0.00000     0.00000
  largest force 6.0 meV/Å
point 9
DAV:  14    -0.401920325394E+03   -0.57116E-08   -0.24921E-07 15400   0.574E-03
   1 F= -.40192033E+03 E0= -.40192033E+03  d E =0.000000E+00
  in kB      -7.30120    -7.18747    -7.05859     0.00000    -0.00000     0.00000
  largest force 3.2 meV/Å
point 10
DAV:  14    -0.401920326448E+03   -0.50168E-07   -0.15519E-07 15256   0.555E-03
   1 F= -.40192033E+03 E0= -.40192033E+03  d E =0.000000E+00
  in kB      -7.31341    -7.19691    -7.04974     0.00000    -0.00000     0.00000
  largest force 1.8 meV/Å
point 11
DAV:  14    -0.401920326570E+03   -0.21719E-07   -0.82377E-08 15184   0.395E-03
   1 F= -.40192033E+03 E0= -.40192033E+03  d E =0.000000E+00
  in kB      -7.30849    -7.19260    -7.04757     0.00000    -0.00000     0.00000
  largest force 1.3 meV/Å
```

The last point's cell, and its atoms' positions in Å and forces in eV/Å, follow. The atoms are in the order 8 Ti, 16 Ge and 2 Ba.

```
  volume of cell :      480.31
      direct lattice vectors                 reciprocal lattice vectors
    -0.000000000 -3.670686724 -0.000000000    -0.000000000 -0.272428588  0.027674559
     7.242454761 -0.000000000  0.000000000     0.138074732 -0.000000000  0.000000000
    -0.000000000  1.835343362 18.067135209    -0.000000000  0.000000000  0.055349118

 POSITION                                       TOTAL-FORCE (eV/Angst)
 -----------------------------------------------------------------------------------
      3.62123     -1.83534      5.09625         0.000000      0.000000      0.000124
      5.41770      0.00000     16.10202         0.000955      0.000000      0.000659
      3.62123     -1.83534     14.17685         0.000000     -0.000000     -0.000519
      5.43774     -0.00000      0.95606         0.000034     -0.000000     -0.000883
      0.00000     -1.83534      5.03789         0.000000     -0.000000     -0.000066
      1.82475      0.00000     16.10202        -0.000955      0.000000      0.000659
      0.00000     -1.83534     13.96236         0.000000      0.000000      0.001144
      1.80472     -0.00000      0.95606        -0.000034     -0.000000     -0.000883
      5.46504      0.00000      5.90664         0.000028      0.000000     -0.000488
      3.62123     -1.83534     16.68601         0.000000      0.000000      0.000120
      4.96642     -1.83534     11.80807         0.000007     -0.000000     -0.000052
      5.95744     -1.83534      7.55065         0.000214      0.000000      0.000777
      5.40442      0.00000     13.47966         0.000006     -0.000000     -0.000670
      3.62123     -1.83534      0.34378         0.000000      0.000000      0.000300
      3.62123      0.00000      3.06511         0.000000      0.000000      0.000519
      5.43010     -1.83534      3.02953         0.000082      0.000000      0.000458
      1.77741      0.00000      5.90664        -0.000028      0.000000     -0.000488
      0.00000     -1.83534     16.52035         0.000000     -0.000000     -0.000366
      2.27603     -1.83534     11.80807        -0.000007     -0.000000     -0.000052
      1.28501     -1.83534      7.55065        -0.000214      0.000000      0.000777
      1.83804      0.00000     13.47966        -0.000006     -0.000000     -0.000670
      0.00000     -1.83534      0.24202         0.000000      0.000000      0.000179
      0.00000     -0.00000      3.02833         0.000000      0.000000      0.001053
      1.81235     -1.83534      3.02953        -0.000082     -0.000000      0.000458
      3.62123     -0.00000      8.99684         0.000000     -0.000000     -0.001342
      0.00000      0.00000     10.35559         0.000000     -0.000000     -0.000748
 -----------------------------------------------------------------------------------
    total drift:                                0.000000      0.000296     -0.047852
```

This is the unstrained structure of polymorph S1. Reduced by its symmetry, with the conventional cell in Å and degrees and one atom of each site, it is:

```
Amm2; a 7.242, b 3.671, c 36.134, α 90.0, β 90.0, γ 90.0
Ba 2b 0.500 0.000 0.751
Ba 2a 0.000 0.000 0.713
Ti 2b 0.500 0.500 0.859
Ti 4c 0.748 0.000 0.554
Ti 2b 0.500 0.500 0.608
Ti 4c 0.751 0.000 0.974
Ti 2a 0.000 0.500 0.861
Ti 2a 0.000 0.500 0.614
Ge 4c 0.755 0.000 0.837
Ge 2b 0.500 0.500 0.538
Ge 4c 0.686 0.500 0.673
Ge 4c 0.823 0.500 0.791
Ge 4c 0.746 0.000 0.627
Ge 2b 0.500 0.500 0.990
Ge 2b 0.500 0.000 0.915
Ge 4c 0.750 0.500 0.916
Ge 2a 0.000 0.500 0.543
Ge 2a 0.000 0.500 0.993
Ge 2a 0.000 0.000 0.916
Ba has 8 neighbours at 3.26–3.87 Å; Ti has 11 or 14 neighbours at 2.51–4.31 Å; Ge has 7 to 9 neighbours at 2.51–3.62 Å.
```

Tensors and directions refer to the frame that has x along a, y along b and z along c. In it the conventional cell's vectors, in Å, are:

```
a = 7.2425 0.0000 0.0000
b = 0.0000 -3.6707 0.0000
c = 0.0000 0.0000 -36.1343
```

### The strained cells

Hooke's law in Voigt's notation is σ = C ε, where the indices 1 to 6 stand for xx, yy, zz, yz, xz and xy, and a shear is the engineering strain, twice the tensor's entry. The symmetry of this cell leaves 9 independent constants. Each strain gives six stresses, and 3 strains fix them all. Each is taken with both signs, and half the difference of the two stresses is used, which cancels the stress at rest and the term of second order. In each run the first point has the atoms carried along by the strain, and the later ones relax them at a fixed cell. The last geometry is calculated again, from its own orbitals, since the stress settles later than the energy. The forces' change between such repeats is their noise, and can take them a little over the limit.

Strain 1 is ε₁ = 2%, ε₄ = 3%.

```
point 1
DAV:  20    -0.401719880568E+03   -0.47616E-06   -0.52042E-06 20128   0.271E-02
   1 F= -.40171988E+03 E0= -.40171988E+03  d E =0.000000E+00
  in kB     -40.20473   -17.67485   -15.02636     0.00000   -20.40026     0.00000
  largest force 238.5 meV/Å
point 2
DAV:  19    -0.401771530573E+03    0.15693E-06   -0.41294E-06 24032   0.203E-02
   1 F= -.40177153E+03 E0= -.40177153E+03  d E =0.000000E+00
  in kB     -38.30918   -18.17641   -13.11457     0.00000   -10.56465     0.00000
  largest force 36.0 meV/Å
point 3
DAV:  20    -0.401771532285E+03    0.10805E-07   -0.82023E-06 22456   0.166E-02
   1 F= -.40177153E+03 E0= -.40177153E+03  d E =0.000000E+00
  in kB     -38.52034   -18.36843   -13.32139     0.00000   -10.56471     0.00000
  largest force 35.5 meV/Å
point 4
DAV:  12    -0.401772271544E+03   -0.95679E-06   -0.10078E-05 29072   0.418E-02
   1 F= -.40177227E+03 E0= -.40177227E+03  d E =0.000000E+00
  in kB     -38.24219   -18.21140   -12.58034     0.00000   -10.24902     0.00000
  largest force 8.8 meV/Å
point 5
DAV:   9    -0.401772262793E+03    0.14756E-07   -0.87285E-06 28984   0.286E-02
   1 F= -.40177226E+03 E0= -.40177226E+03  d E =0.000000E+00
  in kB     -38.01979   -18.05735   -12.43266     0.00000   -10.31815     0.00000
  largest force 4.5 meV/Å
point 6
DAV:  14    -0.401772281862E+03    0.30421E-07   -0.39062E-07 16768   0.791E-03
   1 F= -.40177228E+03 E0= -.40177228E+03  d E =0.000000E+00
  in kB     -38.36415   -18.37191   -12.73456     0.00000   -10.25764     0.00000
  largest force 4.3 meV/Å
point 7
DAV:  14    -0.401772283829E+03   -0.11583E-07   -0.31987E-07 16168   0.719E-03
   1 F= -.40177228E+03 E0= -.40177228E+03  d E =0.000000E+00
  in kB     -38.34511   -18.33448   -12.69733     0.00000   -10.26833     0.00000
  largest force 8.7 meV/Å
point 8
DAV:  14    -0.401772288057E+03    0.40527E-08   -0.28705E-07 15496   0.631E-03
   1 F= -.40177229E+03 E0= -.40177229E+03  d E =0.000000E+00
  in kB     -38.34335   -18.34794   -12.67950     0.00000   -10.26755     0.00000
  largest force 2.1 meV/Å
point 9
DAV:  23    -0.401772288524E+03   -0.38454E-06   -0.18237E-06 22005   0.104E-02
   1 F= -.40177229E+03 E0= -.40177229E+03  d E =0.000000E+00
  in kB     -38.45590   -18.46045   -12.80121     0.00000   -10.26636     0.00000
  largest force 2.6 meV/Å
point 10
DAV:  14    -0.401772291454E+03    0.33295E-07   -0.38329E-07 18390   0.768E-03
   1 F= -.40177229E+03 E0= -.40177229E+03  d E =0.000000E+00
  in kB     -38.32929   -18.32223   -12.60129     0.00000   -10.16513     0.00000
  largest force 6.5 meV/Å
point 11
DAV:  14    -0.401772292467E+03   -0.82291E-08   -0.32986E-07 16410   0.710E-03
   1 F= -.40177229E+03 E0= -.40177229E+03  d E =0.000000E+00
  in kB     -38.34948   -18.34617   -12.66024     0.00000   -10.22876     0.00000
  largest force 7.6 meV/Å
point 12
DAV:  14    -0.401772294336E+03    0.56898E-08   -0.24437E-07 16320   0.454E-03
   1 F= -.40177229E+03 E0= -.40177229E+03  d E =0.000000E+00
  in kB     -38.33421   -18.33446   -12.61691     0.00000   -10.20603     0.00000
  largest force 2.9 meV/Å
point 13
DAV:  14    -0.401772294383E+03   -0.12842E-07   -0.53359E-08 16320   0.229E-03
   1 F= -.40177229E+03 E0= -.40177229E+03  d E =0.000000E+00
  in kB     -38.33413   -18.33474   -12.61734     0.00000   -10.20591     0.00000
  largest force 1.1 meV/Å
```

The last point's cell, positions and forces are:

```
  volume of cell :      489.81
      direct lattice vectors                 reciprocal lattice vectors
    -0.000000000 -3.670686700 -0.055060300     0.000000000 -0.272905111  0.031768136
     7.387303900  0.000000000  0.000000000     0.135367383  0.000000000  0.000000000
     0.000000000  2.106350400 18.094665400     0.000000000 -0.000830424  0.055361574

 POSITION                                       TOTAL-FORCE (eV/Angst)
 -----------------------------------------------------------------------------------
      3.69365     -1.82166      5.05352        -0.000000      0.000023     -0.000440
      5.52498      0.31452     16.12048         0.000424      0.000665      0.000200
      3.69365     -1.60859     14.14617        -0.000000      0.000413     -0.000010
      5.54485      0.03596      0.95307        -0.000090      0.000086     -0.000294
      0.00000     -1.81477      5.00102        -0.000000     -0.000054     -0.000205
      1.86233      0.31452     16.12048        -0.000424      0.000665      0.000200
      0.00000     -1.59873     13.93774        -0.000000     -0.001046      0.000388
      1.84245      0.03596      0.95307         0.000090      0.000086     -0.000294
      5.57808      0.01730      5.89187        -0.000245     -0.000139     -0.000098
      3.69365     -1.52285     16.65824        -0.000000      0.000290      0.000032
      5.06061     -1.59777     11.79603        -0.000091     -0.000109     -0.000001
      6.09251     -1.82501      7.51224         0.000072     -0.000207     -0.000041
      5.51452      0.23704     13.50038         0.000120     -0.000397      0.000083
      3.69365     -1.80192      0.32442        -0.000000      0.000382     -0.000068
      3.69365      0.02124      3.05522        -0.000000     -0.000005     -0.000018
      5.53917     -1.81153      2.99915        -0.000015      0.000001     -0.000201
      1.80922      0.01730      5.89187         0.000245     -0.000139     -0.000098
      0.00000     -1.52643     16.49001        -0.000000      0.000133      0.000178
      2.32669     -1.59777     11.79603         0.000091     -0.000109     -0.000001
      1.29479     -1.82501      7.51224        -0.000072     -0.000207     -0.000041
      1.87278      0.23704     13.50038        -0.000120     -0.000397      0.000083
      0.00000     -1.80025      0.21702        -0.000000      0.000413      0.000121
      0.00000      0.02489      3.01639        -0.000000     -0.000021     -0.000097
      1.84813     -1.81153      2.99915         0.000015      0.000001     -0.000201
      3.69365     -0.00315      8.95727        -0.000000     -0.000071      0.000365
      0.00000      0.24403     10.38775        -0.000000     -0.000255      0.000460
 -----------------------------------------------------------------------------------
    total drift:                               -0.000000     -0.086727      0.028083
```

Strain 1 reversed is ε₁ = −2%, ε₄ = −3%.

```
point 1
DAV:  19    -0.401713595162E+03   -0.36328E-06   -0.52185E-06 19768   0.149E-02
   1 F= -.40171360E+03 E0= -.40171360E+03  d E =0.000000E+00
  in kB      31.31565     9.09551     4.49137     0.00000    21.99107     0.00000
  largest force 273.2 meV/Å
point 2
DAV:  19    -0.401762879034E+03   -0.12220E-06   -0.32833E-06 22648   0.199E-02
   1 F= -.40176288E+03 E0= -.40176288E+03  d E =0.000000E+00
  in kB      28.92771     8.58836     4.40814     0.00000    11.43523     0.00000
  largest force 40.7 meV/Å
point 3
DAV:  14    -0.401764450223E+03    0.51675E-06   -0.26074E-06 19584   0.320E-02
   1 F= -.40176445E+03 E0= -.40176445E+03  d E =0.000000E+00
  in kB      29.36484     8.97105     4.67775     0.00000    12.42542     0.00000
  largest force 16.7 meV/Å
point 4
DAV:  18    -0.401764449759E+03    0.32650E-06   -0.10661E-05 27970   0.307E-02
   1 F= -.40176445E+03 E0= -.40176445E+03  d E =0.000000E+00
  in kB      28.90606     8.53181     4.21167     0.00000    12.42886     0.00000
  largest force 17.4 meV/Å
point 5
DAV:   9    -0.401764536355E+03    0.74055E-06   -0.41313E-06 20500   0.290E-02
   1 F= -.40176454E+03 E0= -.40176454E+03  d E =0.000000E+00
  in kB      29.15431     8.77815     4.44245     0.00000    12.35804     0.00000
  largest force 4.3 meV/Å
point 6
DAV:  14    -0.401764540995E+03   -0.20438E-07   -0.32149E-07 18000   0.676E-03
   1 F= -.40176454E+03 E0= -.40176454E+03  d E =0.000000E+00
  in kB      29.01044     8.63682     4.26978     0.00000    12.45774     0.00000
  largest force 2.9 meV/Å
point 7
DAV:  14    -0.401764539624E+03    0.17892E-07   -0.24311E-07 16500   0.544E-03
   1 F= -.40176454E+03 E0= -.40176454E+03  d E =0.000000E+00
  in kB      29.02708     8.65894     4.31588     0.00000    12.38259     0.00000
  largest force 4.7 meV/Å
point 8
DAV:  14    -0.401764543556E+03   -0.12587E-07   -0.24724E-07 16290   0.586E-03
   1 F= -.40176454E+03 E0= -.40176454E+03  d E =0.000000E+00
  in kB      29.00455     8.64619     4.25929     0.00000    12.39794     0.00000
  largest force 5.6 meV/Å
point 9
DAV:  14    -0.401764542305E+03   -0.26288E-07   -0.23227E-07 16110   0.491E-03
   1 F= -.40176454E+03 E0= -.40176454E+03  d E =0.000000E+00
  in kB      29.00581     8.65673     4.28069     0.00000    12.42605     0.00000
  largest force 3.5 meV/Å
point 10
DAV:  14    -0.401764544436E+03   -0.25022E-07   -0.24463E-07 15720   0.581E-03
   1 F= -.40176454E+03 E0= -.40176454E+03  d E =0.000000E+00
  in kB      29.00779     8.64817     4.27427     0.00000    12.41210     0.00000
  largest force 2.2 meV/Å
point 11
DAV:  14    -0.401764544554E+03   -0.66866E-08   -0.62976E-08 14790   0.251E-03
   1 F= -.40176454E+03 E0= -.40176454E+03  d E =0.000000E+00
  in kB      29.01059     8.65147     4.27815     0.00000    12.41187     0.00000
  largest force 0.8 meV/Å
```

The last point's cell, positions and forces are:

```
  volume of cell :      470.60
      direct lattice vectors                 reciprocal lattice vectors
     0.000000000 -3.670686700  0.055060300     0.000000000 -0.272074688  0.023593440
     7.097605700  0.000000000  0.000000000     0.140892583  0.000000000 -0.000000000
     0.000000000  1.564336400 18.039605000    -0.000000000  0.000830424  0.055361575

 POSITION                                       TOTAL-FORCE (eV/Angst)
 -----------------------------------------------------------------------------------
      3.54880     -1.86173      5.13030        -0.000000     -0.000262      0.000061
      5.31158     -0.31102     16.09064        -0.000132      0.000760      0.000052
      3.54880     -2.04617     14.21384        -0.000000      0.000432      0.000167
      5.33001     -0.03742      0.95689        -0.000244      0.000326      0.000033
      0.00000     -1.86716      5.06473        -0.000000     -0.000561      0.000149
      1.78602     -0.31102     16.09064         0.000132      0.000760      0.000052
      0.00000     -2.05643     13.99651        -0.000000      0.000327     -0.000748
      1.76760     -0.03742      0.95689         0.000244      0.000326      0.000033
      5.35226     -0.02920      5.90842        -0.000046     -0.000123     -0.000185
      3.54880     -2.14409     16.71781        -0.000000      0.000166      0.000057
      4.87530     -2.05607     11.83457         0.000126     -0.000161      0.000130
      5.82076     -1.85825      7.57335        -0.000091     -0.000109      0.000032
      5.29472     -0.22098     13.47199        -0.000148     -0.000112      0.000016
      3.54880     -1.86870      0.36589        -0.000000      0.000151      0.000280
      3.54880     -0.03057      3.06859        -0.000000      0.000036      0.000775
      5.32062     -1.86806      3.05530         0.000050     -0.000084     -0.000142
      1.74534     -0.02920      5.90842         0.000046     -0.000123     -0.000185
      0.00000     -2.14127     16.55731        -0.000000      0.000053     -0.000593
      2.22231     -2.05607     11.83457        -0.000126     -0.000161      0.000130
      1.27685     -1.85825      7.57335         0.000091     -0.000109      0.000032
      1.80289     -0.22098     13.47199         0.000148     -0.000112      0.000016
      0.00000     -1.87186      0.27187        -0.000000     -0.000120     -0.000272
      0.00000     -0.03380      3.03506        -0.000000      0.000011      0.000194
      1.77699     -1.86806      3.05530        -0.000050     -0.000084     -0.000142
      3.54880     -0.00764      9.00450        -0.000000     -0.000423      0.000189
      0.00000     -0.23103     10.35333        -0.000000     -0.000804     -0.000133
 -----------------------------------------------------------------------------------
    total drift:                                0.000000      0.024255     -0.043769
```

Strain 2 is ε₂ = 2%, ε₅ = 3%.

```
point 1
DAV:  20    -0.401715167997E+03    0.53328E-06   -0.86474E-06 33184   0.235E-02
   1 F= -.40171517E+03 E0= -.40171517E+03  d E =0.000000E+00
  in kB     -18.82715   -45.22250   -16.39382    -0.00000    -0.00000   -18.13001
  largest force 177.1 meV/Å
point 2
DAV:  18    -0.401743964853E+03    0.32128E-06   -0.50737E-06 36176   0.287E-02
   1 F= -.40174396E+03 E0= -.40174396E+03  d E =0.000000E+00
  in kB     -18.83073   -43.03617   -14.86337    -0.00000    -0.00000   -12.65889
  largest force 53.7 meV/Å
point 3
DAV:  19    -0.401743964969E+03   -0.62594E-06   -0.11840E-05 37920   0.342E-02
   1 F= -.40174396E+03 E0= -.40174396E+03  d E =0.000000E+00
  in kB     -18.88814   -43.07796   -14.91855    -0.00000    -0.00000   -12.65651
  largest force 54.0 meV/Å
point 4
DAV:  13    -0.401745802236E+03   -0.67434E-06   -0.77831E-06 40568   0.314E-02
   1 F= -.40174580E+03 E0= -.40174580E+03  d E =0.000000E+00
  in kB     -18.70920   -43.26974   -14.74577    -0.00000    -0.00000   -12.85058
  largest force 18.6 meV/Å
point 5
DAV:  10    -0.401745926804E+03    0.99004E-07   -0.54726E-06 37832   0.269E-02
   1 F= -.40174593E+03 E0= -.40174593E+03  d E =0.000000E+00
  in kB     -18.69442   -43.38746   -14.77383    -0.00000    -0.00000   -12.81360
  largest force 5.7 meV/Å
point 6
DAV:  14    -0.401745937596E+03   -0.34124E-08   -0.45346E-07 24728   0.743E-03
   1 F= -.40174594E+03 E0= -.40174594E+03  d E =0.000000E+00
  in kB     -18.87652   -43.55167   -14.98224    -0.00000    -0.00000   -12.82055
  largest force 6.3 meV/Å
point 7
DAV:  14    -0.401745931264E+03    0.13730E-07   -0.34898E-07 23288   0.744E-03
   1 F= -.40174593E+03 E0= -.40174593E+03  d E =0.000000E+00
  in kB     -18.88167   -43.52790   -14.98716    -0.00000    -0.00000   -12.81821
  largest force 5.9 meV/Å
point 8
DAV:  14    -0.401745948445E+03   -0.32931E-07   -0.41859E-07 22592   0.724E-03
   1 F= -.40174595E+03 E0= -.40174595E+03  d E =0.000000E+00
  in kB     -18.89924   -43.57078   -15.00113    -0.00000    -0.00000   -12.82953
  largest force 3.0 meV/Å
point 9
DAV:  14    -0.401745944750E+03   -0.19252E-07   -0.29985E-07 22448   0.635E-03
   1 F= -.40174594E+03 E0= -.40174594E+03  d E =0.000000E+00
  in kB     -18.87300   -43.54718   -14.95605    -0.00000    -0.00000   -12.80944
  largest force 5.6 meV/Å
point 10
DAV:  14    -0.401745948295E+03   -0.20009E-07   -0.31084E-07 22376   0.674E-03
   1 F= -.40174595E+03 E0= -.40174595E+03  d E =0.000000E+00
  in kB     -18.87187   -43.53725   -14.97028    -0.00000    -0.00000   -12.83407
  largest force 3.0 meV/Å
point 11
DAV:  14    -0.401745948442E+03   -0.22133E-07   -0.90901E-08 22352   0.356E-03
   1 F= -.40174595E+03 E0= -.40174595E+03  d E =0.000000E+00
  in kB     -18.86687   -43.53416   -14.96546    -0.00000    -0.00000   -12.83527
  largest force 1.8 meV/Å
```

The last point's cell, positions and forces are:

```
  volume of cell :      489.81
      direct lattice vectors                 reciprocal lattice vectors
    -0.000000000 -3.744100400 -0.000000000    -0.000415212 -0.267086855  0.027680787
     7.242454800  0.000000000  0.108636800     0.138105805  0.000000000 -0.002071587
     0.271007000  1.872050200 18.067135200    -0.000830423 -0.000000000  0.055361574

 POSITION                                       TOTAL-FORCE (eV/Angst)
 -----------------------------------------------------------------------------------
      3.63464     -1.87205      5.14405         0.000459     -0.000000     -0.000087
      5.70076      0.00000     16.18315         0.000366     -0.000000     -0.000112
      3.85309     -1.87205     14.23043        -0.001117     -0.000000     -0.000004
      5.47442      0.00000      1.03499         0.000472      0.000000      0.000150
      7.27235     -1.87205      5.13664         0.000739      0.000000      0.000780
      2.10702      0.00000     16.14987         0.000249     -0.000000     -0.001787
      0.25235     -1.87205     13.96898        -0.000400     -0.000000     -0.000362
      1.84374     -0.00000      0.97804         0.000959      0.000000      0.000657
      5.49573      0.00000      6.00119        -0.000119      0.000000      0.000040
      3.89465     -1.87205     16.74262         0.000205      0.000000      0.000235
      5.14736     -1.87205     11.89805        -0.000954      0.000000     -0.000017
      6.03479     -1.87205      7.62853        -0.000201      0.000000      0.000141
      5.65326     -0.00000     13.55297         0.000216     -0.000000     -0.000293
      3.66354     -1.87205      0.39489         0.000227      0.000000      0.000479
      3.65674     -0.00000      3.11519        -0.000017     -0.000000     -0.000147
      5.46346     -1.87205      3.11121        -0.000076     -0.000000     -0.000316
      1.80561      0.00000      5.90420        -0.000207      0.000000      0.000082
      0.26614     -1.87205     16.52949         0.000644     -0.000000     -0.000013
      2.41721     -1.87205     11.86553        -0.000581     -0.000000      0.000010
      1.38330     -1.87205      7.54315        -0.000268     -0.000000     -0.000036
      2.08106      0.00000     13.53557         0.000235      0.000000      0.000171
      0.03396     -1.87205      0.24675         0.000293     -0.000000     -0.000254
      7.27290     -0.00000      3.13328        -0.000002     -0.000000     -0.000222
      1.84960     -1.87205      3.04736        -0.000135      0.000000      0.000117
      3.71166      0.00000      9.04821        -0.000351      0.000000      0.000372
      0.16778     -0.00000     10.35593        -0.000639      0.000000      0.000416
 -----------------------------------------------------------------------------------
    total drift:                               -0.019935     -0.001009     -0.005937
```

Strain 2 reversed is ε₂ = −2%, ε₅ = −3%.

```
point 1
DAV:  19    -0.401707783836E+03   -0.24810E-06   -0.73022E-06 38232   0.245E-02
   1 F= -.40170778E+03 E0= -.40170778E+03  d E =0.000000E+00
  in kB       8.44842    36.75878     5.96368     0.00000     0.00000    19.65073
  largest force 236.4 meV/Å
point 2
DAV:  18    -0.401742934859E+03    0.21966E-07   -0.12023E-05 42360   0.378E-02
   1 F= -.40174293E+03 E0= -.40174293E+03  d E =0.000000E+00
  in kB       8.63831    33.56831     3.84082     0.00000     0.00000    12.51506
  largest force 44.2 meV/Å
point 3
DAV:  19    -0.401742933801E+03   -0.15142E-06   -0.51597E-06 32976   0.178E-02
   1 F= -.40174293E+03 E0= -.40174293E+03  d E =0.000000E+00
  in kB       8.63265    33.55372     3.84635     0.00000     0.00000    12.51634
  largest force 43.5 meV/Å
point 4
DAV:  19    -0.401742933799E+03   -0.14729E-06   -0.51597E-06 32976   0.178E-02
   1 F= -.40174293E+03 E0= -.40174293E+03  d E =0.000000E+00
  in kB       8.63265    33.55372     3.84635     0.00000     0.00000    12.51633
  largest force 43.5 meV/Å
point 5
DAV:  13    -0.401744330657E+03   -0.12974E-05   -0.11516E-05 45496   0.394E-02
   1 F= -.40174433E+03 E0= -.40174433E+03  d E =0.000000E+00
  in kB       8.23702    33.67426     3.55975     0.00000     0.00000    13.20632
  largest force 18.2 meV/Å
point 6
DAV:  19    -0.401744328470E+03    0.74877E-06   -0.73866E-06 34616   0.243E-02
   1 F= -.40174433E+03 E0= -.40174433E+03  d E =0.000000E+00
  in kB       8.36531    33.79502     3.69597     0.00000     0.00000    13.20941
  largest force 18.8 meV/Å
point 7
DAV:  12    -0.401744419518E+03   -0.94029E-06   -0.11485E-05 49176   0.424E-02
   1 F= -.40174442E+03 E0= -.40174442E+03  d E =0.000000E+00
  in kB       8.44976    33.88060     3.82105     0.00000     0.00000    12.98455
  largest force 11.2 meV/Å
point 8
DAV:  19    -0.401744419962E+03    0.40171E-06   -0.67358E-06 35552   0.241E-02
   1 F= -.40174442E+03 E0= -.40174442E+03  d E =0.000000E+00
  in kB       8.33975    33.75036     3.68501     0.00000     0.00000    12.98230
  largest force 12.9 meV/Å
point 9
DAV:  14    -0.401744478049E+03    0.43128E-06   -0.10921E-06 27976   0.122E-02
   1 F= -.40174448E+03 E0= -.40174448E+03  d E =0.000000E+00
  in kB       8.46797    33.89214     3.79149     0.00000     0.00000    13.12929
  largest force 9.0 meV/Å
point 10
DAV:  14    -0.401744510404E+03    0.97854E-07   -0.58683E-07 25672   0.936E-03
   1 F= -.40174451E+03 E0= -.40174451E+03  d E =0.000000E+00
  in kB       8.37454    33.80475     3.71768     0.00000     0.00000    13.05591
  largest force 5.0 meV/Å
point 11
DAV:  14    -0.401744517496E+03    0.40964E-08   -0.39550E-07 24256   0.804E-03
   1 F= -.40174452E+03 E0= -.40174452E+03  d E =0.000000E+00
  in kB       8.36505    33.78393     3.69224     0.00000     0.00000    13.07900
  largest force 5.0 meV/Å
point 12
DAV:  26    -0.401744509223E+03   -0.81627E-06   -0.55132E-06 46224   0.203E-02
   1 F= -.40174451E+03 E0= -.40174451E+03  d E =0.000000E+00
  in kB       8.45472    33.88083     3.79518     0.00000     0.00000    13.05550
  largest force 2.1 meV/Å
point 13
DAV:  14    -0.401744510586E+03   -0.16473E-07   -0.10894E-07 24396   0.339E-03
   1 F= -.40174451E+03 E0= -.40174451E+03  d E =0.000000E+00
  in kB       8.37604    33.80577     3.71968     0.00000     0.00000    13.05493
  largest force 2.3 meV/Å
```
